# Phonons of Mn3V2O8 in DFT: Mn3VSb3O13

Calculated with VASP (r²SCAN+rVV10) and phonopy.

## The displacements

| Run | Atom | Displacement (Å) | Energy above the undisplaced cell (meV) | Restoring force over displacement (eV/Å²) | Electronic steps |
| --- | --- | --- | --- | --- | --- |
| 1 | O 1 | −0.0118 0.0000 0.0161 | 5.25 | 25.025 | 24 |
| 2 | O 1 | −0.0058 0.0110 −0.0157 | 2.13 | 7.128 | 25 |
| 3 | O 1 | −0.0058 −0.0110 −0.0157 | 2.30 | 7.938 | 25 |
| 4 | O 4 | −0.0118 0.0000 0.0161 | 1.97 | 6.529 | 25 |
| 5 | O 4 | −0.0058 0.0110 −0.0157 | 3.56 | 16.014 | 24 |
| 6 | O 4 | −0.0058 −0.0110 −0.0157 | 3.52 | 15.814 | 25 |
| 7 | O 25 | −0.0118 0.0000 0.0161 | 2.55 | 10.825 | 24 |
| 8 | O 25 | −0.0058 0.0110 −0.0157 | 4.23 | 17.582 | 25 |
| 9 | O 25 | −0.0058 −0.0110 −0.0157 | 2.60 | 8.212 | 25 |
| 10 | O 31 | −0.0118 0.0000 0.0161 | 2.56 | 9.790 | 25 |
| 11 | O 31 | −0.0058 0.0110 −0.0157 | 1.38 | 4.896 | 25 |
| 12 | O 31 | −0.0058 −0.0110 −0.0157 | 5.18 | 21.612 | 24 |
| 13 | V 49 | −0.0118 0.0000 0.0161 | 8.95 | 41.639 | 25 |
| 14 | V 49 | −0.0058 0.0110 −0.0157 | 9.48 | 44.392 | 23 |
| 15 | V 49 | −0.0058 −0.0110 −0.0157 | 8.36 | 38.032 | 25 |
| 16 | Mn 61 | −0.0058 0.0110 −0.0157 | 2.54 | 9.882 | 25 |
| 17 | Mn 61 | −0.0118 0.0000 0.0161 | 2.45 | 9.018 | 25 |
| 18 | Mn 64 | −0.0058 0.0110 −0.0157 | 2.37 | 8.326 | 24 |
| 19 | Mn 64 | −0.0118 0.0000 0.0161 | 2.86 | 11.179 | 26 |
| 20 | Mn 73 | −0.0118 0.0000 0.0161 | 2.92 | 11.492 | 25 |
| 21 | Mn 73 | −0.0058 0.0110 −0.0157 | 2.38 | 8.906 | 27 |
| 22 | Mn 73 | −0.0058 −0.0110 −0.0157 | 3.03 | 12.133 | 26 |
| 23 | O 1 | 0.0118 0.0000 −0.0161 | 5.56 | 23.004 | 24 |
| 24 | O 1 | 0.0058 −0.0110 0.0157 | 1.85 | 6.886 | 22 |
| 25 | O 1 | 0.0058 0.0110 0.0157 | 2.03 | 7.683 | 25 |
| 26 | O 4 | 0.0118 0.0000 −0.0161 | 1.81 | 6.362 | 25 |
| 27 | O 4 | 0.0058 −0.0110 0.0157 | 3.96 | 15.565 | 24 |
| 28 | O 4 | 0.0058 0.0110 0.0157 | 3.93 | 15.454 | 25 |
| 29 | O 25 | 0.0118 0.0000 −0.0161 | 3.04 | 11.062 | 25 |
| 30 | O 25 | 0.0058 −0.0110 0.0157 | 4.21 | 18.536 | 24 |
| 31 | O 25 | 0.0058 0.0110 0.0157 | 1.84 | 8.030 | 22 |
| 32 | O 31 | 0.0118 0.0000 −0.0161 | 2.57 | 9.839 | 22 |
| 33 | O 31 | 0.0058 −0.0110 0.0157 | 1.79 | 4.967 | 25 |
| 34 | O 31 | 0.0058 0.0110 0.0157 | 4.97 | 23.158 | 24 |
| 35 | V 49 | 0.0118 0.0000 −0.0161 | 9.41 | 44.269 | 25 |
| 36 | V 49 | 0.0058 −0.0110 0.0157 | 9.70 | 45.629 | 25 |
| 37 | V 49 | 0.0058 0.0110 0.0157 | 8.26 | 39.177 | 25 |
| 38 | Mn 61 | 0.0058 −0.0110 0.0157 | 2.63 | 9.559 | 25 |
| 39 | Mn 64 | 0.0058 −0.0110 0.0157 | 2.29 | 8.830 | 25 |
| 40 | Mn 61 | 0.0118 0.0000 −0.0161 | 2.46 | 9.026 | 26 |
| 41 | Mn 64 | 0.0118 0.0000 −0.0161 | 2.86 | 11.184 | 25 |
| 42 | Mn 73 | 0.0118 0.0000 −0.0161 | 2.92 | 11.497 | 25 |
| 43 | Mn 73 | 0.0058 −0.0110 0.0157 | 2.38 | 8.924 | 26 |
| 44 | Mn 73 | 0.0058 0.0110 0.0157 | 3.03 | 12.145 | 26 |

## The run that the report quotes

```
DAV:  19    -0.943062404660E+03    0.51209E-03   -0.49248E-04 26320   0.278E-01    0.680E-02
DAV:  20    -0.943062357624E+03    0.47036E-04   -0.33257E-04 28336   0.826E-02    0.246E-02
DAV:  21    -0.943062337965E+03    0.19658E-04   -0.76881E-05 20584   0.374E-02    0.145E-02
DAV:  22    -0.943062340342E+03   -0.23764E-05   -0.18312E-05 18664   0.271E-02    0.136E-02
DAV:  23    -0.943062333770E+03    0.65721E-05   -0.23424E-06 13192   0.201E-02    0.789E-03
DAV:  24    -0.943062330377E+03    0.33933E-05   -0.34530E-06 13216   0.153E-02    0.361E-03
DAV:  25    -0.943062331153E+03   -0.77656E-06   -0.22103E-06 13080   0.138E-02
   1 F= -.94306233E+03 E0= -.94306233E+03  d E =-.201205E-70  mag=    90.0000
```

```
  FREE ENERGIE OF THE ION-ELECTRON SYSTEM (eV)
  ---------------------------------------------------
  free  energy   TOTEN  =      -943.06233115 eV

  energy  without entropy=     -943.06233115  energy(sigma->0) =     -943.06233115
 POSITION                                       TOTAL-FORCE (eV/Angst)
 -----------------------------------------------------------------------------------
     -7.79685      4.46765     -0.00088        -0.064907     -0.034241      0.115979
     -4.73036     -1.37330     -0.00088        -0.020811     -0.001165      0.015990
     -4.73036     -1.37330     -8.36747        -0.016597     -0.000750      0.016143
     -4.73036      1.37330     -8.36571        -0.002904      0.000906     -0.003394
     -7.79685     -4.46765      0.00088        -0.010921      0.008830     -0.014097
     -4.73036      1.37330      0.00088        -0.016911      0.001958     -0.015983
     -4.46911      1.37330     -4.18417         0.012795      0.006144      0.006360
    -10.60209      1.37330     -4.18417         0.013519      0.001264      0.012550
     -7.53560     -4.46765     -4.18417         0.013502      0.002012      0.012421
     -7.53560      4.46765     -4.18242         0.016745     -0.002274     -0.015321
     -4.46911     -1.37330     -4.18242         0.014704     -0.000834     -0.014677
    -10.60209     -1.37330     -4.18242         0.008923     -0.005502     -0.020602
     -7.53560      1.37330      0.00088         0.004009      0.003813     -0.004410
     -7.53560      1.37330     -8.36571         0.015167      0.001085     -0.014295
     -4.46911     -4.46765     -8.36571         0.015001      0.016721     -0.016185
     -7.53560     -1.37330     -8.36747         0.016738     -0.001905      0.015850
     -4.46911      4.46765     -8.36747         0.246345     -0.028991      0.213309
     -7.53560     -1.37330     -0.00088         0.014573     -0.000287      0.015308
     -4.73036      4.46765     -4.18242        -0.008165     -0.005409     -0.017536
     -1.66387     -1.37330     -4.18242        -0.017627     -0.001504     -0.016696
     -7.79685     -1.37330     -4.18242        -0.016574     -0.001305     -0.017169
     -1.66387      1.37330     -4.18417        -0.014623      0.006789      0.006211
     -7.79685      1.37330     -4.18417        -0.011512      0.000609      0.011751
     -4.73036     -4.46765     -4.18417        -0.014561      0.001827      0.012714
     -3.06649      0.00049     -6.28406        -0.000491      0.018475      0.012203
     -9.19947      0.00049     -6.28406        -0.000302     -0.000100      0.022064
     -3.06649      0.00049      2.08253        -0.004450      0.003935      0.025501
     -9.19947     -0.00049    -10.44912         0.002290     -0.004410     -0.019909
     -3.06649     -0.00049     -2.08253        -0.004009      0.004933     -0.027066
     -9.19947     -0.00049     -2.08253        -0.000162     -0.005986     -0.016128
     -6.13298      2.96326     -6.08094         0.006658      0.011622      0.000324
     -3.06649     -2.87770     -6.08094        -0.000472      0.018156      0.001632
     -9.19947     -2.87770     -6.08094        -0.008972      0.014198     -0.003213
     -3.06649      2.87770     -2.28565        -0.000859     -0.016958     -0.002377
     -9.19947      2.87770     -2.28565         0.002228     -0.023944     -0.007668
     -6.13298     -2.96326     -2.28565         0.000483     -0.015870     -0.000538
     -6.13298      2.87770     -1.89764         0.001408     -0.020037     -0.000739
     -6.13298      2.87770    -10.26424        -0.003327     -0.023895     -0.001833
     -9.19947     -2.96326     -1.89764        -0.000193     -0.009765     -0.004662
     -6.13298     -0.00049    -10.46736        -0.000335     -0.005183      0.016784
     -6.13298     -0.00049      6.26582         0.002951     -0.000522      0.003961
     -6.13298     -0.00049     -2.10077         0.000218     -0.003150      0.016632
     -6.13298      0.00049     -6.26582         0.001494      0.007360     -0.014596
     -6.13298      0.00049    -14.63242         0.016810     -0.012733      0.038314
     -6.13298      0.00049      2.10077        -0.001112      0.008664     -0.014792
     -3.06649      2.96326     -6.46895         0.017257     -0.336846      0.253913
     -6.13298     -2.87770      1.89764         0.000492      0.016839      0.000565
     -6.13298     -2.87770     -6.46895        -0.000735      0.018114      0.000301
     -3.06073      4.42090     -7.35950        -0.241708      0.535804     -0.702918
     -6.13298     -1.40910      0.99138         0.002370      0.007106     -0.002131
     -6.13298     -1.40910     -7.37521         0.001148      0.007663     -0.001520
     -6.13298      1.40910     -0.99138         0.007242     -0.007638     -0.006712
     -6.13298      1.40910     -9.35797        -0.004951     -0.001745     -0.007289
     -9.19947     -4.43186     -0.99138        -0.006677     -0.048604      0.025832
     -3.06649      1.40910     -3.19191         0.001693     -0.020277      0.020092
     -9.19947      1.40910     -3.19191        -0.000537     -0.002219      0.008069
     -6.13298     -4.43186     -3.19191        -0.000915     -0.010652      0.005120
     -6.13298      4.43186     -5.17468        -0.010910      0.020237     -0.007362
     -3.06649     -1.40910     -5.17468         0.002356      0.002220      0.002644
     -9.19947     -1.40910     -5.17468         0.019411      0.019908      0.003876
     -7.66622      4.22715     -2.09165        -0.013114      0.002390      0.024703
     -4.59973     -1.61381     -2.09165         0.002919     -0.004917      0.002713
     -4.59973     -1.61381    -10.45824         0.001630     -0.004755      0.003816
     -4.59973      1.61381     -6.27494        -0.041795     -0.034889      0.001698
    -10.73271      1.61381     -6.27494        -0.000125      0.001446     -0.005161
     -4.59973      1.61381      2.09165         0.003773     -0.001385     -0.000202
     -7.66622     -1.61381    -10.45824        -0.001070     -0.001064      0.003077
     -1.53324     -1.61381     -2.09165         0.013070      0.005096      0.053124
     -7.66622     -1.61381     -2.09165        -0.001265     -0.004719      0.001521
     -7.66622      1.61381      2.09165         0.041768     -0.042498      0.007821
     -7.66622      1.61381     -6.27494        -0.001642      0.003997     -0.000523
     -4.59973     -4.22715     -6.27494         0.000354     -0.003284     -0.009355
     -3.06649      0.00000      0.00000         0.042496     -0.026749      0.004077
     -3.06649      0.00000     -8.36659        -0.000658     -0.005410     -0.005342
     -9.19947     -0.00000     -8.36659        -0.016915     -0.007244     -0.001224
     -6.13298      0.00000     -4.18330        -0.001786     -0.000580      0.000909
     -6.13298     -0.00000    -12.54989        -0.000635      0.013243      0.011924
     -6.13298      0.00000      4.18330         0.001695     -0.001168      0.005828
 -----------------------------------------------------------------------------------
    total drift:                               -0.000919     -0.000455      0.000025
```

## Frequencies at the wave vectors that the supercell holds, in THz

(0.333, −0.333, 0.333): 2.77 2.99 3.20 3.42 3.49 3.60 3.70 3.75 4.04 4.22 4.32 4.46 4.68 4.93 5.15 5.16 5.30 5.62 5.71 5.78 6.12 6.19 6.49 6.75 6.94 7.11 7.19 7.24 7.46 7.70 7.85 7.95 8.06 8.15 8.57 8.67 8.90 9.11 9.21 9.43 9.57 9.67 9.78 10.02 10.16 10.19 10.36 10.55 10.98 11.04 11.62 11.66 11.94 11.94 12.37 12.38 12.71 12.72 12.87 13.02 13.36 13.37 19.19 19.23 19.30 19.65 22.07 22.24 22.27 22.32 22.59 22.79 23.06 23.21 23.57 23.79 24.62 24.91

Further known sources of error: the phonons' missing dipole–dipole term.
